# Excerpts of the DFT runs: SiMo3H22

Calculated with VASP (r²SCAN+rVV10).

The nominal charges in SiMo3H22 are Si +4, Mo +6 and H -1.

VASP, the last line of OSZICAR for every state that had DFT:
polymorph S1, state S1, 52 atoms: 1 F= -.32700307E+03 E0= -.32698757E+03  d E =-.310001E-01
    E0 / atoms = -326.98757 / 52 = -6.28822 eV
polymorph S3, state S3, 52 atoms: 1 F= -.32698201E+03 E0= -.32696704E+03  d E =-.299479E-01
    E0 / atoms = -326.96704 / 52 = -6.28783 eV
polymorph S2, state S2, 52 atoms: 1 F= -.32696920E+03 E0= -.32695523E+03  d E =-.279592E-01
    E0 / atoms = -326.95523 / 52 = -6.28760 eV
polymorph S4, state S4, 52 atoms: 1 F= -.32696099E+03 E0= -.32694602E+03  d E =-.299322E-01
    E0 / atoms = -326.94602 / 52 = -6.28742 eV
polymorph S5, state S5, 52 atoms: 1 F= -.32693916E+03 E0= -.32692411E+03  d E =-.301045E-01
    E0 / atoms = -326.92411 / 52 = -6.28700 eV
polymorph S104, state S104, 52 atoms: 1 F= -.32686945E+03 E0= -.32684361E+03  d E =-.516814E-01
    E0 / atoms = -326.84361 / 52 = -6.28545 eV
polymorph S38, state S38, 52 atoms: 1 F= -.32685308E+03 E0= -.32684085E+03  d E =-.244643E-01
    E0 / atoms = -326.84085 / 52 = -6.28540 eV
polymorph S7, state S7, 52 atoms: 1 F= -.32684124E+03 E0= -.32682420E+03  d E =-.340733E-01
    E0 / atoms = -326.82420 / 52 = -6.28508 eV
polymorph S8, state S8, 52 atoms: 1 F= -.32677036E+03 E0= -.32675320E+03  d E =-.343140E-01
    E0 / atoms = -326.75320 / 52 = -6.28372 eV
polymorph S6, state S6, 52 atoms: 1 F= -.32675952E+03 E0= -.32674834E+03  d E =-.223615E-01
    E0 / atoms = -326.74834 / 52 = -6.28362 eV
polymorph S36, state S36, 52 atoms: 1 F= -.32656757E+03 E0= -.32655946E+03  d E =-.162137E-01
    E0 / atoms = -326.55946 / 52 = -6.27999 eV
polymorph S41, state S41, 52 atoms: 1 F= -.32655047E+03 E0= -.32654234E+03  d E =-.162674E-01
    E0 / atoms = -326.54234 / 52 = -6.27966 eV

VASP's OSZICAR for state S41:
       N       E                     dE             d eps       ncg     rms          rms(c)
DAV:   1    -0.349064042243E+03   -0.34906E+03   -0.75632E+01 13816   0.377E+01    0.215E+01
DAV:   2    -0.402376188288E+03   -0.53312E+02   -0.27409E+02 15752   0.526E+01    0.392E+01
DAV:   3    -0.324088991712E+03    0.78287E+02   -0.12305E+02 14840   0.358E+01    0.898E+00
DAV:   4    -0.327039064366E+03   -0.29501E+01   -0.13195E+01 13264   0.105E+01    0.452E+00
DAV:   5    -0.326989988011E+03    0.49076E-01   -0.15152E+00 14408   0.541E+00    0.348E+00
DAV:   6    -0.326842813243E+03    0.14717E+00   -0.48082E-01 14680   0.387E+00    0.208E+00
DAV:   7    -0.326785576206E+03    0.57237E-01   -0.20212E-01 14312   0.215E+00    0.140E+00
DAV:   8    -0.326712844493E+03    0.72732E-01   -0.11872E-01 14096   0.221E+00    0.651E-01
DAV:   9    -0.326700599452E+03    0.12245E-01   -0.40258E-02 13048   0.892E-01    0.507E-01
DAV:  10    -0.326681794386E+03    0.18805E-01   -0.90165E-03 12784   0.445E-01    0.354E-01
DAV:  11    -0.326659129678E+03    0.22665E-01   -0.36740E-03 13144   0.425E-01    0.342E-01
DAV:  12    -0.326635051629E+03    0.24078E-01   -0.17226E-02 12576   0.587E-01    0.248E-01
DAV:  13    -0.326622224226E+03    0.12827E-01   -0.58604E-03 12824   0.399E-01    0.233E-01
DAV:  14    -0.326605659653E+03    0.16565E-01   -0.44100E-03 13080   0.502E-01    0.214E-01
DAV:  15    -0.326590601027E+03    0.15059E-01   -0.85970E-03 12384   0.536E-01    0.122E-01
DAV:  16    -0.326580851006E+03    0.97500E-02   -0.71152E-03 12288   0.335E-01    0.884E-02
DAV:  17    -0.326572171526E+03    0.86795E-02   -0.26289E-03 12792   0.340E-01    0.106E-01
DAV:  18    -0.326567999379E+03    0.41721E-02   -0.39038E-03 11568   0.268E-01    0.965E-02
DAV:  19    -0.326562722323E+03    0.52771E-02   -0.12850E-03 11664   0.228E-01    0.703E-02
DAV:  20    -0.326556422359E+03    0.63000E-02   -0.18679E-03 10888   0.270E-01    0.651E-02
DAV:  21    -0.326554020256E+03    0.24021E-02   -0.29274E-03 10496   0.188E-01    0.490E-02
DAV:  22    -0.326551505755E+03    0.25145E-02   -0.92955E-04 10840   0.219E-01    0.421E-02
DAV:  23    -0.326550718079E+03    0.78768E-03   -0.19322E-03  9592   0.154E-01    0.295E-02
DAV:  24    -0.326550396187E+03    0.32189E-03   -0.12842E-03  9632   0.120E-01    0.259E-02
DAV:  25    -0.326550465080E+03   -0.68893E-04   -0.14742E-03  8848   0.753E-02    0.243E-02
DAV:  26    -0.326550484266E+03   -0.19186E-04   -0.21317E-04  8248   0.287E-02    0.260E-02
DAV:  27    -0.326550473599E+03    0.10667E-04   -0.60179E-06  7576   0.103E-02
   1 F= -.32655047E+03 E0= -.32654234E+03  d E =-.162674E-01

VASP's OUTCAR for state S41, positions and forces, with the atoms in the order H H H H H H H H H H H H H H H H H H H H H H H H H H H H H H H H H H H H H H H H H H H H Si Si Mo Mo Mo Mo Mo Mo:
 POSITION                                       TOTAL-FORCE (eV/Angst)
 -----------------------------------------------------------------------------------
     -0.27184     -1.31435     39.44090         0.001006      0.000610      0.000439
      1.76044      0.71573     39.44148        -0.001126      0.000171      0.000740
      1.69360      2.48013      2.06552        -0.002118     -0.000461     -0.040857
     -0.26209     -1.32080     35.66115        -0.007796     -0.000945     -0.001754
      3.72659      2.47828      3.64371        -0.004627      0.000324      0.001780
      1.75998     -1.31576     37.23888        -0.000215      0.002859      0.041587
      1.73941      0.71969     35.66202         0.009247     -0.000043     -0.003546
      1.69128      0.44985      3.64272         0.000284     -0.000893      0.003507
      1.48202      2.72045     12.49660        -0.003004     -0.003436      0.001951
     -1.01233      1.19156     21.38837        -0.004748     -0.004931      0.004735
      2.49064      0.49238     18.11891         0.007761      0.005784     -0.002555
      0.72579     -0.75386     23.30291         0.010602     -0.007936      0.000382
      0.43852      3.14727     19.81949         0.007581     -0.005427     -0.000205
      1.03646      2.36420     12.97295        -0.002051      0.000767     -0.002584
      2.54742      0.67333     21.56878         0.009232      0.006203     -0.000603
      0.95532      2.61498     19.77150        -0.002462      0.003758      0.001284
      1.15461      2.75584     23.05110        -0.006302      0.006875      0.004994
      3.01198      1.01330     18.01974        -0.005280     -0.006386      0.005331
     -0.44213      0.78464     25.49168        -0.004816     -0.003147     -0.003234
      1.03889      2.32084     16.35022         0.000805      0.003097      0.001790
      1.16475      2.13880      9.31515         0.001814      0.002564      0.001710
      1.58247      2.80726     26.69306         0.000344     -0.000934     -0.003565
      2.74626      0.26675     14.47923         0.001231      0.000201     -0.001672
      1.86583     -0.76514     30.43145        -0.003233     -0.002766     -0.003377
     -0.41977      1.33712     28.33981         0.002020     -0.002816     -0.000487
      3.09339      0.60685     10.87273         0.004561     -0.002171      0.003821
      1.93297      2.73083      5.75771        -0.005347     -0.006248      0.000831
      1.73203     -0.68960     27.15241        -0.002995      0.000845     -0.002233
      3.16543      0.78364     14.81000         0.001499      0.000064      0.000651
      1.90657     -1.05797     33.79254         0.000830     -0.000354     -0.001476
      1.70092      2.65410      9.31826        -0.000545     -0.000006     -0.001319
     -0.16017      0.70142     31.95134        -0.005279      0.004210     -0.004979
      3.29806      0.66779      7.62117        -0.000061     -0.001509      0.001389
      1.67545     -1.31137     29.96423         0.000597      0.001226      0.001634
      1.40567      2.20550      5.80501         0.005043      0.005304     -0.002092
     -0.26171      0.73752     28.75027        -0.000848      0.001929     -0.001740
     -0.46748      0.13148     11.14996        -0.003838      0.006626     -0.003848
      1.57494      2.50716     33.34604         0.000095      0.000569     -0.001046
      0.54006      2.85835     16.22788         0.001049      0.000721      0.002907
     -0.32272      1.22751     31.45083         0.002120     -0.006030      0.002096
     -0.25571      0.14310      7.76626        -0.001631      0.000233      0.000041
     -0.50626      1.32827     24.98908        -0.001606     -0.001056     -0.003403
      3.72348      0.44722      4.93642        -0.000464      0.000877     -0.004979
     -0.27704      0.71326     34.36935         0.001305      0.000771      0.002628
     -0.26584      0.71748     35.85244        -0.013878     -0.000980      0.059155
      3.72524      0.44892      3.45208        -0.004558      0.001798     -0.052129
     -0.27153      0.71622     39.56963         0.008011     -0.006433      0.060181
      1.69375      0.44942      1.90691        -0.000404     -0.003408     -0.050786
      1.76054      0.71558     37.39773        -0.011819     -0.001605      0.052766
      3.72369      2.48001      1.90789         0.007396     -0.004318     -0.060692
     -0.27075     -1.31575     37.39696         0.014709      0.012653      0.058026
      1.75877     -1.31510     39.31314         0.001912      0.003199     -0.061195
 -----------------------------------------------------------------------------------
    total drift:                                0.000044     -0.000740      0.013122
